# A search for the first reaction for S107: NaFeCuO2

Its self-consistent runs, the preliminary ones and those for corrections included. Energies and band edges depend on the program, functional, cutoff and k-points
| Program | Functional | Cutoff (eV) | Cell | Å³/atom | k-points | Energy (eV) | Pressure (GPa) | Largest force (eV/Å) |
| --- | --- | --- | --- | --- | --- | --- | --- | --- |
| VASP | r2scan+rvv10 (spin) | 500 | Na1Fe1O2 | 10.486 | 16 | −37.17784 |  | 0.0190 |
| VASP | r2scan+rvv10 (spin) | 600 | Na1Fe1O2 | 10.424 | 16 | −37.24034 | −0.011 | 0.0022 |
| VASP | r2scan+rvv10 (spin) | 600 | Na1Fe1O2 | 10.424 | 60 | −37.24184 | −0.015 | 0.0040 |
| VASP | r2scan+rvv10 | 500 | Na1Fe1O2 | 10.424 | 35 | −35.63046 |  | 1.7943 |
| VASP | r2scan+rvv10 (spin) | 500 | Na1Fe1O2 | 10.424 | 35 | −37.17967 |  | 0.0260 |
| VASP | r2scan+rvv10 (spin) | 500 | Na2Fe2O4 | 10.424 | 46 | −74.36905 |  | 0.2150 |
| VASP | r2scan+rvv10 (spin) | 500 | Na2Fe2O4 | 10.424 | 20 | −74.36386 |  | 0.0315 |
| VASP | r2scan+rvv10 (spin) | 500 | Na2Fe2O4 | 10.424 | 42 | −74.37001 |  | 0.2142 |
| VASP | r2scan+rvv10 (spin) | 500 | Na4Fe4O8 | 10.424 | 21 | −148.73579 |  | 0.2162 |
| VASP | r2scan+rvv10 (spin) | 600 | Na2Fe2O4 | 10.385 | 13 | −74.50937 | −0.012 | 0.0064 |
| VASP | r2scan+rvv10 | 600 | Na1Fe1O2 | 9.261 | 16 | −36.16783 | −0.026 | 0.0027 |
| VASP | r2scan+rvv10 | 600 | Na1Fe1O2 | 9.269 | 35 | −36.17671 | −0.113 | 0.0229 |
| VASP | r2scan+rvv10 | 600 | O1H2 | 650.000 | 1 | −15.06425 | −0.002 | 0.0013 |
| VASP | r2scan+rvv10 | 600 | O1H2 | 650.000 | 1 | −15.06427 | −0.002 | 0.0012 |
| VASP | r2scan+rvv10 (spin) | 500 | H24O12 | 7.553 | 6 | −189.25167 |  | 0.1471 |
| VASP | r2scan+rvv10 | 600 | H24O12 | 7.623 | 6 | −189.36414 | 0.038 | 0.0126 |
| VASP | r2scan+rvv10 | 600 | H24O12 | 7.623 | 16 | −189.36403 | −0.232 | 0.0126 |
| VASP | r2scan+rvv10 (spin) | 500 | H24O12 | 7.799 | 6 | −189.14530 |  | 0.1302 |
| VASP | r2scan+rvv10 | 600 | H24O12 | 7.701 | 6 | −189.29031 | 0.011 | 0.0062 |
| VASP | r2scan+rvv10 | 600 | H24O12 | 7.701 | 18 | −189.29003 | −0.193 | 0.0065 |
| VASP | r2scan+rvv10 (spin) | 500 | H8O4 | 6.227 | 12 | −63.04217 |  | 0.1829 |
| VASP | r2scan+rvv10 | 600 | H8O4 | 6.064 | 12 | −63.09340 | 0.126 | 0.0226 |
| VASP | r2scan+rvv10 | 600 | H8O4 | 6.064 | 40 | −63.09294 | −0.169 | 0.0225 |
| VASP | r2scan+rvv10 (spin) | 500 | Fe4O6 | 10.229 | 13 | −111.10627 |  | 0.0813 |
| VASP | r2scan+rvv10 (spin) | 600 | Fe4O6 | 10.246 | 13 | −111.38241 | 0.034 | 0.0098 |
| VASP | r2scan+rvv10 (spin) | 600 | Fe4O6 | 10.246 | 32 | −111.38109 | 0.055 | 0.0086 |
| VASP | r2scan+rvv10 | 500 | Fe4O6 | 10.246 | 16 | −105.29648 |  | 0.7255 |
| VASP | r2scan+rvv10 (spin) | 500 | Fe4O6 | 10.246 | 16 | −111.11300 |  | 0.0346 |
| VASP | r2scan+rvv10 (spin) | 500 | Fe4O6 | 10.246 | 16 | −112.62834 |  | 0.1561 |
| VASP | r2scan+rvv10 (spin) | 500 | Fe4O6 | 10.246 | 16 | −112.04522 |  | 0.2170 |
| VASP | r2scan+rvv10 (spin) | 500 | Fe4O6 | 10.246 | 16 | −111.85768 |  | 0.4342 |
| VASP | r2scan+rvv10 (spin) | 500 | Fe8O12 | 10.246 | 20 | −223.94568 |  | 0.2150 |
| VASP | r2scan+rvv10 (spin) | 500 | Fe8O12 | 10.246 | 20 | −224.32247 |  | 0.3780 |
| VASP | r2scan+rvv10 (spin) | 600 | Fe4O6 | 9.866 | 6 | −113.00784 | 0.116 | 0.0030 |
| VASP | r2scan+rvv10 (spin) | 500 | Na8H24O16 | 8.609 | 8 | −262.66393 |  | 0.1769 |
| VASP | r2scan+rvv10 | 600 | Na8H24O16 | 8.455 | 5 | −262.81335 | 0.015 | 0.0091 |
| VASP | r2scan+rvv10 | 600 | Na8H24O16 | 8.455 | 16 | −262.81337 | −0.117 | 0.0122 |
